# Local structure and the atoms' vibrations: K2Rb2AgHgAs6S18, polymorph S37

The nominal charges in K2Rb2AgHgAs6S18 are K +1, Rb +1, Ag +1, Hg +1, As +5 and S -2.

Local structure and the atoms' vibrations of polymorph S37: near contacts, from the learned potential's harmonic phonons
| Pair | Contacts in the primitive cell | Mean length (Å) | Static variance (Å²) | Thermal σ² at 20 K (Å²) | At 300 K | Range of lengths (Å) | Range of σ² at 300 K |
| --- | --- | --- | --- | --- | --- | --- | --- |
| S–S | 11 | 2.070 | 0.0000 | 0.0021 | 0.0026 | 2.060 to 2.077 | 0.0025 to 0.0027 |
| K–S | 35 | 3.429 | 0.0807 | 0.0091 | 0.0544 | 3.074 to 3.951 | 0.0155 to 0.3310 |
| As–S | 36 | 2.257 | 0.0034 | 0.0021 | 0.0033 | 2.151 to 2.333 | 0.0023 to 0.0044 |
| Rb–S | 36 | 3.560 | 0.0463 | 0.0074 | 0.0469 | 3.229 to 4.128 | 0.0212 to 0.1141 |
| Ag–S from 2.48 Å | 7 | 2.624 | 0.0203 | 0.0061 | 0.0436 | 2.484 to 2.891 | 0.0077 to 0.2070 |
| Ag–S from 3.19 Å | 2 | 3.232 | 0.0016 | 0.0115 | 0.1093 | 3.193 to 3.272 | 0.0451 to 0.1736 |
| Hg–S from 2.39 Å | 6 | 2.493 | 0.0047 | 0.0026 | 0.0078 | 2.388 to 2.603 | 0.0036 to 0.0135 |
| Hg–S from 3.01 Å | 1 | 3.007 | 0.0000 | 0.0055 | 0.0308 | 3.007 to 3.007 | 0.0308 to 0.0308 |
| K–As | 1 | 3.455 | 0.0000 | 0.0059 | 0.0277 | 3.455 to 3.455 | 0.0277 to 0.0277 |
| K–Ag | 1 | 3.456 | 0.0000 | 0.0067 | 0.0382 | 3.456 to 3.456 | 0.0382 to 0.0382 |
| Ag–As | 1 | 2.978 | 0.0000 | 0.0046 | 0.0315 | 2.978 to 2.978 | 0.0315 to 0.0315 |
| Rb–Ag from 3.92 Å | 1 | 3.921 | 0.0000 | 0.0096 | 0.0949 | 3.921 to 3.921 | 0.0949 to 0.0949 |
| Rb–Ag from 4.26 Å | 1 | 4.265 | 0.0000 | 0.0068 | 0.0561 | 4.265 to 4.265 | 0.0561 to 0.0561 |
| Rb–Ag from 5.14 Å | 1 | 5.145 | 0.0000 | 0.0079 | 0.0707 | 5.145 to 5.145 | 0.0707 to 0.0707 |
| Rb–Hg from 3.99 Å | 1 | 3.991 | 0.0000 | 0.0067 | 0.0594 | 3.991 to 3.991 | 0.0594 to 0.0594 |
| Rb–Hg from 4.26 Å | 1 | 4.265 | 0.0000 | 0.0060 | 0.0523 | 4.265 to 4.265 | 0.0523 to 0.0523 |
| Rb–Hg from 4.61 Å | 1 | 4.613 | 0.0000 | 0.0067 | 0.0626 | 4.613 to 4.613 | 0.0626 to 0.0626 |
| Rb–Hg from 5.02 Å | 2 | 5.056 | 0.0014 | 0.0068 | 0.0636 | 5.019 to 5.094 | 0.0607 to 0.0664 |

The atoms' vibrations in S37, where β is the reduced partition function ratio for a nominal isotope one unit heavier than the element's mean mass
| Element | Kinetic energy at 300 K (meV) | Mean force constant (N/m) | 1000 ln β per mass unit at 300 K | At 600 K |
| --- | --- | --- | --- | --- |
| S | 44.09 | 143 | 6.22 | 1.62 |
| K | 39.76 | 31 | 0.95 | 0.24 |
| As | 42.19 | 212 | 1.74 | 0.45 |
| Rb | 39.13 | 24 | 0.16 | 0.04 |
| Ag | 39.31 | 46 | 0.19 | 0.05 |
| Hg | 39.33 | 90 | 0.11 | 0.03 |

Limits and warnings
The motion is harmonic, so the peaks are symmetric. These values have no error bar of their own.
In S37 41% of the rms force at 300 K isn't harmonic, so its values at that temperature and above are rough.
For Ag in S37 44% of the rms force isn't harmonic at 100 K, so that element's motion is rough from there.
No separate long-range electric term is added to the phonons, so the splitting of longitudinal from transverse optical modes is missing at Γ and rough near it.
The Rb–S shell has no clear end, as the next distance after 4.128 Å is 4.299 Å.
Neutrons are strongly absorbed by natural Hg, and that absorption is left out.

Wall time and hardware
The phonons, the pair distributions and the neutron spectra together, in the learned potential, for S37 (60 atoms in the cell): 64 s on one H100 and 20 CPU cores, both shared with up to five other calculations.
